# A pull to the peak of the stress for S1: Rb2Sr2AsN

Its self-consistent runs, the preliminary ones and those for corrections included. Energies and band edges depend on the cutoff and k-points, and different programs and functionals share no zero. A gap that is reported also takes in k-points off these meshes
| Program | Functional | Cutoff (eV) | Cell | Å³/atom | k-points | Energy (eV) | Band edges on its mesh (eV) | Pressure (GPa) | Largest force (eV/Å) |
| --- | --- | --- | --- | --- | --- | --- | --- | --- | --- |
| Our DFT code | r2scan+rvv10 | 500 | Rb4Sr4As2N2 | 33.803 | 18 | −37824.18835 | 5.6046 5.7982 | −0.002 | 0.0060 |
| Our DFT code | r2scan+rvv10 | 500 | Rb4Sr4As2N2 | 33.803 | 36 | −37824.18912 | 5.6269 5.7982 | −0.001 | 0.0061 |
| Our DFT code | r2scan+rvv10 | 500 | Rb4Sr4As2N2 | 33.950 | 32 | −37824.18715 | 5.5769 5.7481 | −0.023 | 0.0007 |
| Our DFT code | r2scan+rvv10 | 500 | Rb4Sr4As2N2 | 34.411 | 32 | −37824.18074 | 5.4557 5.6268 | −0.359 | 0.0024 |
| Our DFT code | r2scan+rvv10 | 500 | Rb4Sr4As2N2 | 34.093 | 32 | −37824.18432 | 5.5457 5.7056 | −0.090 | 0.0009 |
| Our DFT code | r2scan+rvv10 | 500 | Rb4Sr4As2N2 | 33.949 | 32 | −37824.18700 | 5.5781 5.7423 | −0.027 | 0.0020 |
| Our DFT code | r2scan+rvv10 | 500 | Rb4Sr4As2N2 | 33.927 | 32 | −37824.18807 | 5.5836 5.7520 | −0.027 | 0.0003 |
| Our DFT code | r2scan+rvv10 | 500 | Rb4Sr4As2N2 | 34.262 | 32 | −37824.17096 | 5.5063 5.6493 | −0.161 | 0.0014 |
| Our DFT code | r2scan+rvv10 | 500 | Rb4Sr4As2N2 | 34.231 | 32 | −37824.17101 | 5.5142 5.6575 | −0.138 | 0.0007 |
| Our DFT code | r2scan+rvv10 | 500 | Rb4Sr4As2N2 | 34.554 | 32 | −37824.09763 | 5.4421 5.5902 | −0.345 | 0.0007 |
| Our DFT code | r2scan+rvv10 | 500 | Rb4Sr4As2N2 | 34.660 | 32 | −37824.09821 | 5.4173 5.5562 | −0.364 | 0.0019 |
| Our DFT code | r2scan+rvv10 | 500 | Rb4Sr4As2N2 | 34.702 | 32 | −37824.09816 | 5.4075 5.5437 | −0.378 | 0.0003 |
| Our DFT code | r2scan+rvv10 | 500 | Rb4Sr4As2N2 | 35.103 | 32 | −37823.95093 | 5.3346 5.4522 | −0.571 | 0.0017 |
| Our DFT code | r2scan+rvv10 | 500 | Rb4Sr4As2N2 | 35.442 | 32 | −37823.95288 | 5.2577 5.3529 | −0.612 | 0.0015 |
| Our DFT code | r2scan+rvv10 | 500 | Rb4Sr4As2N2 | 35.442 | 53 | −37823.95320 | 5.2663 5.3529 | −0.612 | 0.0019 |
| Our DFT code | r2scan+rvv10 | 500 | Rb4Sr4As2N2 | 35.480 | 53 | −37823.95307 | 5.2571 5.3421 | −0.619 | 0.0004 |
| Our DFT code | r2scan+rvv10 | 500 | Rb4Sr4As2N2 | 36.226 | 53 | −37823.75802 | 5.1172 5.1595 | −0.604 | 0.0014 |
| Our DFT code | r2scan+rvv10 | 500 | Rb4Sr4As2N2 | 36.847 | 53 | −37823.76841 | 4.9882 5.0058 | −0.545 | 0.0008 |
| Our DFT code | r2scan+rvv10 | 500 | Rb4Sr4As2N2 | 37.247 | 53 | −37823.77044 |  | −0.523 | 0.0011 |
| Our DFT code | r2scan+rvv10 | 500 | Rb4Sr4As2N2 | 37.314 | 53 | −37823.77046 |  | −0.520 | 0.0005 |
| Our DFT code | r2scan+rvv10 | 500 | Rb4Sr4As2N2 | 35.095 | 32 | −37824.03393 | 5.3244 5.4411 | −0.522 | 0.0005 |
| Our DFT code | r2scan+rvv10 | 500 | Rb4Sr4As2N2 | 35.045 | 32 | −37824.03422 | 5.3358 5.4559 | −0.513 | 0.0007 |
| Our DFT code | r2scan+rvv10 | 500 | Rb4Sr4As2N2 | 36.402 | 53 | −37823.85728 | 5.0653 5.1075 | −0.667 | 0.0008 |
| Our DFT code | r2scan+rvv10 | 500 | Rb4Sr4As2N2 | 36.223 | 53 | −37823.85887 | 5.1051 5.1519 | −0.663 | 0.0009 |
| Our DFT code | r2scan+rvv10 | 500 | Rb4Sr4As2N2 | 36.141 | 53 | −37823.85928 | 5.1235 5.1733 | −0.662 | 0.0014 |
| Our DFT code | r2scan+rvv10 | 500 | Rb4Sr4As2N2 | 35.812 | 53 | −37823.90688 | 5.1897 5.2558 | −0.658 | 0.0013 |
| Our DFT code | r2scan+rvv10 | 500 | Rb4Sr4As2N2 | 36.470 | 53 | −37823.81231 | 5.0594 5.0934 | −0.625 | 0.0004 |
| Our DFT code | r2scan+rvv10 | 500 | Rb4Sr4As2N2 | 36.627 | 53 | −37823.81233 | 5.0253 5.0557 | −0.618 | 0.0018 |
